# Adsorption by DFT for S99: Fr3Pd5

Its self-consistent runs, the preliminary ones and those for corrections included. Energies and band edges depend on the cutoff and k-points, and different programs and functionals share no zero. A gap that is reported also takes in k-points off these meshes
| Program | Functional | Cutoff (eV) | Cell | Å³/atom | k-points | Energy (eV) | Band edges on its mesh (eV) | Pressure (GPa) | Largest force (eV/Å) |
| --- | --- | --- | --- | --- | --- | --- | --- | --- | --- |
| Our DFT code | r2scan+rvv10 | 500 | Fr6Pd10 | 34.414 | 8 | −158165.13211 |  | −0.066 | 0.0517 |
| Our DFT code | r2scan+rvv10 | 500 | Fr6Pd10 | 34.021 | 24 | −158165.18521 |  | 0.003 | 0.0043 |
| Our DFT code | r2scan+rvv10 | 500 | Fr6Pd10 | 34.021 | 50 | −158165.16929 |  | 0.024 | 0.0125 |
| Our DFT code | r2scan+rvv10 | 500 | Fr6Pd10 | 84.077 | 10 | −158164.47444 |  | −0.008 | 0.0173 |
| Our DFT code | r2scan+rvv10 | 500 | Fr12Pd20O1 | 81.529 | 4 | −316896.04070 |  | −0.223 | 0.3273 |
| Our DFT code | r2scan+rvv10 | 500 | Fr12Pd20O1 | 81.529 | 4 | −316896.04855 |  | −0.080 | 0.4126 |
| Our DFT code | r2scan+rvv10 | 500 | Fr12Pd20O1 | 81.529 | 4 | −316895.59166 |  | −0.166 | 0.4477 |
| Our DFT code | r2scan+rvv10 | 500 | Fr12Pd20O1 | 81.529 | 4 | −316896.08023 |  | −0.084 | 0.1457 |
| Our DFT code | r2scan+rvv10 | 500 | Fr12Pd20O1 | 81.529 | 4 | −316896.12319 |  | −0.145 | 0.2467 |
| Our DFT code | r2scan+rvv10 | 500 | Fr12Pd20O1 | 81.529 | 11 | −316896.17626 |  | −0.146 | 0.2404 |
| Our DFT code | r2scan+rvv10 | 500 | Fr12Pd20O1 | 81.529 | 9 | −316896.13076 |  | −0.085 | 0.1532 |
| Our DFT code | r2scan+rvv10 | 500 | Fr12Pd20 | 84.077 | 9 | −316329.08919 |  | −0.012 | 0.0520 |
| Our DFT code | r2scan+rvv10 | 500 | Fr12Pd20 | 84.077 | 4 | −316329.03286 |  | 0.016 | 0.0508 |
| Our DFT code | r2scan+rvv10 | 500 | Fr12Pd20 | 84.077 | 4 | −316329.02879 |  | −0.012 | 0.0592 |
| Our DFT code | r2scan+rvv10 | 500 | Fr12Pd20C1O1 | 79.131 | 4 | −317147.94870 |  | −0.003 | 0.7747 |
| Our DFT code | r2scan+rvv10 | 500 | Fr12Pd20C1O1 | 79.131 | 4 | −317147.90470 |  | 0.024 | 0.6946 |
| Our DFT code | r2scan+rvv10 | 500 | Fr12Pd20C1O1 | 79.131 | 4 | −317148.00657 |  | −0.012 | 0.3374 |
| Our DFT code | r2scan+rvv10 | 500 | Fr12Pd20C1O1 | 79.131 | 4 | −317148.00665 |  | −0.009 | 0.3375 |
| Our DFT code | r2scan+rvv10 | 500 | Fr12Pd20C1O1 | 79.131 | 4 | −317148.94063 |  | 0.152 | 1.1506 |
| Our DFT code | r2scan+rvv10 | 500 | Fr12Pd20C1O1 | 79.131 | 4 | −317149.19767 |  | 0.270 | 0.7119 |
| Our DFT code | r2scan+rvv10 | 500 | Fr12Pd20C1O1 | 79.131 | 11 | −317148.05125 |  | −0.004 | 0.3578 |
| Our DFT code | r2scan+rvv10 | 500 | Fr12Pd20 | 84.077 | 4 | −316329.03248 |  | 0.015 | 0.0567 |
| Our DFT code | r2scan+rvv10 | 500 | O1H2 | 650.000 | 1 | −599.93122 | −7.5152 −0.2824 | −0.000 | 0.0027 |
| Our DFT code | r2scan+rvv10 | 500 | H2 | 975.000 | 1 | −31.80139 | −10.7587 0.1264 | 0.000 | 0.0089 |
| Our DFT code | r2scan+rvv10 | 500 | O1C1 | 975.000 | 1 | −817.71846 | −9.3263 −1.5222 | 0.000 | 0.0030 |

Further known sources of error: the slab's atoms that were held still.
